# Thermal expansion and heat capacity: La4Pr3Mo4O24, polymorph S60

The nominal charges in La4Pr3Mo4O24 are La +3, Pr +4, Mo +6 and O -2.

Thermal expansion and heat capacity of polymorph S60, from harmonic phonons in the learned potential
| At 300 K | Value | Error bar | The bar covers |
| --- | --- | --- | --- |
| Volume expansion, first order (10⁻⁶/K) | 35.7 | ±9.6 | supercell, mesh and strain; the two theories |
| Grüneisen parameter, αBV/Cv | 1.23 | ±0.33 | supercell, mesh and strain; the two theories |
| Cp (J/(K mol of atoms)) | 19.69 | ±0.17 | supercell, mesh and strain; the expansion's bar |
| Vibrational entropy (J/(K mol of atoms)) | 22.20 | ±0.01 | supercell, mesh and strain |
| Static bulk modulus (GPa) | 78.6 | ±0.1 | supercell, mesh and strain |
| Cp (J/(g K)) | 0.395 | ±0.003 | supercell, mesh and strain; the expansion's bar |
| Debye temperature of the hot limit, from the mean square frequency (K) | 776 | not calculated | nothing |

Linear expansion of S60 at 300 K, to first order (10⁻⁶/K)
| Run | Along a | Along b | Along c | Least principal value | Middle | Greatest |
| --- | --- | --- | --- | --- | --- | --- |
| Main | 8.7 | 3.3 | 19.0 | 1.1 | 10.9 | 23.7 |
| Repeated with other settings | 8.0 | 3.6 | 19.0 | 1.1 | 10.6 | 23.6 |

Against temperature
| T (K) | Volume expansion, first order (10⁻⁶/K) | Volume expansion, quasi-harmonic over volume (10⁻⁶/K) | Cp, first order (J/(g K)) | Bulk modulus, quasi-harmonic over volume (GPa) |
| --- | --- | --- | --- | --- |
| 100 | 21.7 | 25.2 | 0.184 | 74.1 |
| 200 | 31.7 | none | 0.321 | none |
| 300 | 35.7 | none | 0.395 | none |
| 400 | 37.6 | none | 0.436 | none |
| 600 | 39.2 | none | 0.478 | none |
| 900 | 40.1 | none | 0.505 | none |

Sources of the error bar on the first-order volume expansion of S60, added in quadrature
| Source | Arithmetic | Change (10⁻⁶/K) |
| --- | --- | --- |
| supercell, mesh and strain | 35.23 − 35.71 | −0.48 |
| the two theories | (32.60 − 27.83) × 300/150 | 9.54 |

Limits and warnings
No bar covers anharmonicity beyond the quasi-harmonic level or the functional's error.
The potential has no spins, so magnetic order, its heat capacity and its coupling to the lattice are left out.
No separate long-range electric term is added to the phonons, so the splitting of longitudinal from transverse optical modes is missing at Γ and rough near it.
Values above room temperature assume that the phase survives.

Wall time and hardware
The relaxation and the phonons at rest, under strain and at each volume, with their tests, in the learned potential, for S60 (35 atoms in the cell): 159 s on one H100 and 20 CPU cores, both shared with up to five other calculations.
